# A search for the first reaction for S1: CaNi5Sn3

Its self-consistent runs, the preliminary ones and those for corrections included. Energies and band edges depend on the cutoff and k-points, and different programs and functionals share no zero
| Program | Functional | Cutoff (eV) | Cell | Å³/atom | k-points | Energy (eV) | Pressure (GPa) | Largest force (eV/Å) |
| --- | --- | --- | --- | --- | --- | --- | --- | --- |
| VASP | r2scan+rvv10 (spin) | 500 | Ca2Sn2 | 30.425 | 16 | −75.04416 |  | 0.0323 |
| VASP | r2scan+rvv10 | 600 | Ca2Sn2 | 29.888 | 18 | −75.06948 | −0.022 | 0.0124 |
| VASP | r2scan+rvv10 | 600 | Ca2Sn2 | 29.888 | 161 | −75.07661 | 0.008 | 0.0119 |
| VASP | r2scan+rvv10 (spin) | 500 | Ni12Sn8 | 14.870 | 10 | −347.39675 |  | 0.0632 |
| VASP | r2scan+rvv10 (spin) | 600 | Ni12Sn8 | 14.697 | 10 | −347.74503 | −0.058 | 0.0074 |
| VASP | r2scan+rvv10 | 500 | Ni12Sn8 | 14.697 | 24 | −347.37203 |  | 0.0500 |
| VASP | r2scan+rvv10 (spin) | 500 | Ni12Sn8 | 14.697 | 24 | −347.37202 |  | 0.0490 |
| VASP | r2scan+rvv10 (spin) | 500 | Ni12Sn8 | 14.697 | 24 | −347.37202 |  | 0.0489 |
| VASP | r2scan+rvv10 (spin) | 600 | Ni12Sn8 | 14.697 | 40 | −347.75356 | −0.021 | 0.0400 |
| VASP | r2scan+rvv10 (spin) | 600 | Ni12Sn8 | 14.697 | 40 | −347.75356 | −0.040 | 0.0398 |
| VASP | r2scan+rvv10 (spin) | 500 | Ca2Ni8Sn4 | 16.272 | 6 | −223.82450 |  | 0.0944 |
| VASP | r2scan+rvv10 | 600 | Ca2Ni8Sn4 | 16.051 | 9 | −224.19470 | 0.091 | 0.0124 |
| VASP | r2scan+rvv10 (spin) | 500 | Ca2Ni8Sn4 | 16.051 | 18 | −223.87950 |  | 0.0560 |
| VASP | r2scan+rvv10 | 500 | Ca2Ni8Sn4 | 16.051 | 18 | −223.87949 |  | 0.0526 |
| VASP | r2scan+rvv10 | 600 | Ca2Ni8Sn4 | 16.051 | 30 | −224.16965 | 0.117 | 0.0433 |
| VASP | r2scan+rvv10 | 600 | O1H2 | 650.000 | 1 | −15.06425 | −0.002 | 0.0013 |
| VASP | r2scan+rvv10 | 600 | O1H2 | 650.000 | 1 | −15.06427 | −0.002 | 0.0012 |
| VASP | r2scan+rvv10 (spin) | 500 | H24O12 | 7.553 | 6 | −189.25167 |  | 0.1471 |
| VASP | r2scan+rvv10 | 600 | H24O12 | 7.623 | 6 | −189.36414 | 0.038 | 0.0126 |
| VASP | r2scan+rvv10 | 600 | H24O12 | 7.623 | 16 | −189.36403 | −0.232 | 0.0126 |
| VASP | r2scan+rvv10 (spin) | 500 | H24O12 | 7.799 | 6 | −189.14530 |  | 0.1302 |
| VASP | r2scan+rvv10 | 600 | H24O12 | 7.701 | 6 | −189.29033 | 0.054 | 0.0072 |
| VASP | r2scan+rvv10 | 600 | H24O12 | 7.701 | 18 | −189.29000 | −0.189 | 0.0077 |
| VASP | r2scan+rvv10 (spin) | 500 | H8O4 | 6.227 | 12 | −63.04217 |  | 0.1829 |
| VASP | r2scan+rvv10 | 600 | H8O4 | 6.065 | 12 | −63.09342 | 0.128 | 0.0228 |
| VASP | r2scan+rvv10 | 600 | H8O4 | 6.065 | 40 | −63.09322 | −0.156 | 0.0229 |
| VASP | r2scan+rvv10 (spin) | 500 | Ca1O1 | 13.799 | 16 | −24.02246 |  | 0.0000 |
| VASP | r2scan+rvv10 | 600 | Ca1O1 | 13.624 | 10 | −24.03012 | 0.025 | 0.0000 |
| VASP | r2scan+rvv10 | 600 | Ca1O1 | 13.624 | 35 | −24.03063 | 0.027 | 0.0000 |
| VASP | r2scan+rvv10 (spin) | 500 | Ca1Ni1H3 | 8.754 | 10 | −36.81579 |  | 0.0000 |
| VASP | r2scan+rvv10 (spin) | 600 | Ca1Ni1H3 | 8.498 | 19 | −36.96074 | −0.015 | 0.0000 |
| VASP | r2scan+rvv10 (spin) | 600 | Ca1Ni1H3 | 8.495 | 19 | −36.96063 | 0.072 | 0.0000 |
| VASP | r2scan+rvv10 | 500 | Ca1Ni1H3 | 8.498 | 35 | −36.90822 |  | 0.0000 |
| VASP | r2scan+rvv10 (spin) | 500 | Ca1Ni1H3 | 8.498 | 35 | −36.90908 |  | 0.0000 |
| VASP | r2scan+rvv10 (spin) | 500 | Ca1Ni1H3 | 8.498 | 35 | −36.90909 |  | 0.0000 |
| VASP | r2scan+rvv10 (spin) | 500 | Ca2Ni2H6 | 8.498 | 20 | −73.88464 |  | 0.0000 |
| VASP | r2scan+rvv10 (spin) | 500 | Ca1Ni1H3 | 8.498 | 40 | −36.94064 |  | 0.0000 |
| VASP | r2scan+rvv10 (spin) | 500 | Ca1Ni1H3 | 8.498 | 40 | −36.94065 |  | 0.0000 |
| VASP | r2scan+rvv10 (spin) | 500 | Ca2Ni2H6 | 8.498 | 56 | −73.86646 |  | 0.0000 |
| VASP | r2scan+rvv10 (spin) | 500 | Ca1Ni1H3 | 8.498 | 44 | −36.93336 |  | 0.0000 |
| VASP | r2scan+rvv10 (spin) | 500 | Ca1Ni1H3 | 8.498 | 44 | −36.93335 |  | 0.0000 |
| VASP | r2scan+rvv10 (spin) | 600 | Ca1Ni1H3 | 8.498 | 55 | −36.98199 | −0.206 | 0.0000 |
| VASP | r2scan+rvv10 (spin) | 600 | Ca1Ni1H3 | 8.498 | 55 | −36.98199 | 0.007 | 0.0000 |
| VASP | r2scan+rvv10 (spin) | 500 | Ca3Sn1O1 | 22.487 | 8 | −74.34778 |  | 0.0000 |
| VASP | r2scan+rvv10 | 600 | Ca3Sn1O1 | 22.040 | 8 | −74.36983 | 0.152 | 0.0000 |
| VASP | r2scan+rvv10 | 600 | Ca3Sn1O1 | 22.040 | 19 | −74.38897 | 0.092 | 0.0000 |
